# Searches of neighbouring compositions: Li18ScAlCrGa2FeP12

DFT here is VASP in r²SCAN+rVV10. “The potential” is a learned interatomic potential.

The lowest states of the two searches for Li15ScAlCrGaFeP10, in the potential:
group  atoms  Å³/atom  meV/atom
P1        60    16.42       0.0
P1        60    16.40       0.0
P1        60    16.42       0.1
P1        60    16.43       0.8
P1        60    16.43       1.2
P1        60    16.42       1.7
P1        60    16.44       4.1
P1        60    16.45       5.4
P1        60    16.46       6.3
P1        60    16.43       6.5
P1        60    16.46       6.7
P1        60    16.44       7.3

The lowest of them:
P1; a 10.867, b 10.869, c 10.906, α 106.3, β 106.6, γ 115.5
Li 0.601 0.955 0.553
Li 0.801 0.853 0.654
Li 0.559 0.606 0.654
Li 0.844 0.697 0.046
Li 0.362 0.712 0.551
Li 0.642 0.794 0.953
Li 0.200 0.148 0.348
Li 0.403 0.053 0.453
Li 0.157 0.810 0.449
Li 0.447 0.899 0.853
Li 0.958 0.910 0.347
Li 0.244 0.999 0.751
Li 0.796 0.346 0.144
Li 0.999 0.246 0.247
Li 0.753 0.006 0.248
Li 0.044 0.094 0.653
Li 0.552 0.107 0.151
Li 0.841 0.193 0.549
Li 0.399 0.548 0.951
Li 0.595 0.444 0.043
Li 0.351 0.201 0.049
Li 0.644 0.292 0.452
Li 0.155 0.304 0.950
Li 0.442 0.390 0.350
Li 0.002 0.754 0.756
Li 0.201 0.652 0.856
Li 0.953 0.403 0.851
Li 0.243 0.493 0.249
Li 0.756 0.502 0.751
Li 0.047 0.592 0.150
Sc 0.100 0.452 0.550
Sc 0.701 0.650 0.350
Al 0.302 0.350 0.652
Al 0.496 0.751 0.249
Cr 0.899 0.048 0.951
Cr 0.292 0.854 0.147
Ga 0.504 0.247 0.753
Ga 0.902 0.552 0.450
Fe 0.704 0.145 0.853
Fe 0.096 0.950 0.050
P 0.466 0.827 0.065
P 0.645 0.895 0.771
P 0.732 0.571 0.546
P 0.563 0.508 0.837
P 0.064 0.026 0.868
P 0.237 0.093 0.564
P 0.328 0.777 0.334
P 0.168 0.723 0.642
P 0.675 0.225 0.666
P 0.826 0.286 0.354
P 0.926 0.976 0.132
P 0.763 0.918 0.439
P 0.280 0.426 0.462
P 0.426 0.487 0.157
P 0.528 0.171 0.938
P 0.356 0.103 0.233
P 0.879 0.625 0.257
P 0.040 0.696 0.968
P 0.130 0.371 0.744
P 0.959 0.296 0.034
Li has 4 P at 2.48–2.69 Å; Sc has 4 P at 2.50 Å; Al has 4 P at 2.36–2.43 Å; Cr has 4 P at 2.29–2.40 Å; Ga has 4 P at 2.38–2.44 Å; Fe has 4 P at 2.33–2.43 Å.

The lowest states of the two searches for Li15ScAlCrGa2FeP11, in the potential:
group  atoms  Å³/atom  meV/atom
P1        32    16.00       0.0
P1        32    15.84       4.6
P1        64    16.14       5.7
P1        32    16.25       6.7
P1        32    16.37       8.2
P1        64    16.24       8.3
P1        64    15.89      16.1
P1        64    16.23      17.8
P1        64    16.17      17.9
P1        64    15.68      18.3
P1        64    16.09      18.8
P1        64    15.93      19.0

The lowest of them:
P1; a 7.493, b 8.125, c 8.972, α 101.1, β 104.4, γ 96.1
Li 0.619 0.408 0.809
Li 0.608 0.650 0.592
Li 0.957 0.222 0.403
Li 0.735 0.811 0.111
Li 0.086 0.536 0.982
Li 0.270 0.393 0.336
Li 0.623 0.299 0.473
Li 0.075 0.102 0.073
Li 0.410 0.723 0.254
Li 0.304 0.035 0.337
Li 0.891 0.773 0.863
Li 0.989 0.711 0.601
Li 0.766 0.972 0.569
Li 0.316 0.260 0.892
Li 0.887 0.217 0.839
Sc 0.347 0.899 0.988
Al 0.008 0.650 0.295
Cr 0.634 0.460 0.151
Ga 0.212 0.487 0.692
Ga 0.324 0.982 0.661
Fe 0.689 0.149 0.068
P 0.334 0.249 0.571
P 0.274 0.681 0.514
P 0.439 0.216 0.172
P 0.738 0.700 0.368
P 0.082 0.993 0.786
P 0.943 0.359 0.147
P 0.891 0.455 0.695
P 0.083 0.823 0.134
P 0.609 0.026 0.279
P 0.623 0.964 0.826
P 0.428 0.585 0.959
Li has 3 to 5 P at 2.39–3.11 Å; Sc has 6 P at 2.63–2.88 Å; Al has 4 P at 2.32–2.41 Å; Cr has 4 P at 2.38–2.55 Å; Ga has 4 P at 2.36–2.54 Å; Fe has 4 P at 2.28–2.47 Å; P–P contacts of 2.30 Å.

The lowest states of the two searches for Li15ScAlCrGaFe2P11, in the potential:
group  atoms  Å³/atom  meV/atom
P1        64    15.29       0.0
P1        64    15.30       0.1
P1        64    15.43       0.2
P1        64    15.29       4.2
P1        64    15.11       5.6
P1        64    15.28       6.1
P1        64    15.67      33.2
P1        64    15.91      33.2
P1        64    15.58      33.7
P1        64    15.63      34.0
P1        64    15.84      34.1
P1        64    15.61      35.3

The lowest of them:
P1; a 6.478, b 13.260, c 13.449, α 61.0, β 77.1, γ 89.0
Li 0.927 0.252 0.113
Li 0.054 0.797 0.267
Li 0.698 0.778 0.839
Li 0.312 0.828 0.921
Li 0.584 0.179 0.565
Li 0.626 0.801 0.383
Li 0.068 0.641 0.178
Li 0.881 0.417 0.677
Li 0.137 0.213 0.274
Li 0.685 0.292 0.923
Li 0.403 0.631 0.324
Li 0.989 0.934 0.765
Li 0.482 0.702 0.739
Li 0.469 0.320 0.752
Li 0.272 0.337 0.566
Li 0.585 0.367 0.180
Li 0.506 0.618 0.119
Li 0.192 0.412 0.868
Li 0.852 0.658 0.521
Li 0.357 0.670 0.604
Li 0.160 0.446 0.122
Li 0.912 0.045 0.536
Li 0.416 0.113 0.181
Li 0.379 0.226 0.407
Li 0.925 0.583 0.747
Li 0.988 0.282 0.450
Li 0.552 0.515 0.543
Li 0.642 0.441 0.368
Li 0.402 0.902 0.216
Li 0.752 0.808 0.157
Sc 0.399 0.961 0.602
Sc 0.843 0.155 0.739
Al 0.075 0.857 0.507
Al 0.537 0.487 0.925
Cr 0.871 0.078 0.994
Cr 0.300 0.090 0.801
Ga 0.657 0.038 0.363
Ga 0.051 0.647 0.911
Fe 0.643 0.926 0.948
Fe 0.242 0.965 0.030
Fe 0.241 0.183 0.981
Fe 0.006 0.497 0.430
P 0.721 0.335 0.576
P 0.336 0.303 0.058
P 0.278 0.441 0.308
P 0.118 0.782 0.703
P 0.867 0.758 0.999
P 0.705 0.859 0.529
P 0.242 0.751 0.422
P 0.189 0.129 0.617
P 0.732 0.997 0.206
P 0.381 0.800 0.110
P 0.083 0.025 0.150
P 0.075 0.250 0.823
P 0.176 0.557 0.539
P 0.275 0.039 0.401
P 0.383 0.633 0.954
P 0.778 0.641 0.344
P 0.602 0.986 0.746
P 0.866 0.466 0.978
P 0.576 0.517 0.734
P 0.764 0.214 0.350
P 0.008 0.937 0.944
P 0.532 0.104 0.928
Li has 3 to 5 P at 2.35–3.07 Å; Sc has 5 P at 2.59–2.71 Å; Al has 4 P at 2.32–2.41 Å; Cr has 5 P at 2.38–2.65 Å; Ga has 4 P at 2.33–2.44 Å; Fe has 4 or 5 P at 2.19–2.53 Å; P–P contacts of 2.20–2.26 Å.

The lowest states of the two searches for Li12ScAlCrGaFeP9, in the potential:
group  atoms  Å³/atom  meV/atom
P1        26    16.77       0.0
P1        26    16.77       2.4
P1        26    16.91       5.0
P1        52    16.84       5.1
P1        52    16.71       5.4
P1        26    16.93       6.3
P1        26    16.70       6.7
P1        52    16.71       8.6
P1        26    17.01       9.4
P1        26    16.80      10.0
P1        26    16.91      10.8
P1        52    16.92      11.2

The lowest of them:
P1; a 5.801, b 7.075, c 12.158, α 106.9, β 90.0, γ 113.0
Li 0.412 0.997 0.162
Li 0.086 0.363 0.061
Li 0.591 0.343 0.054
Li 0.745 0.654 0.941
Li 0.427 0.002 0.834
Li 0.571 0.314 0.711
Li 0.736 0.653 0.609
Li 0.921 0.970 0.492
Li 0.730 0.654 0.272
Li 0.248 0.700 0.290
Li 0.255 0.686 0.953
Li 0.268 0.713 0.602
Sc 0.084 0.349 0.716
Al 0.921 0.998 0.161
Cr 0.066 0.327 0.389
Ga 0.926 0.005 0.837
Fe 0.563 0.313 0.384
P 0.318 0.327 0.884
P 0.317 0.329 0.535
P 0.691 0.023 0.330
P 0.997 0.688 0.118
P 0.697 0.006 0.672
P 0.950 0.603 0.432
P 0.309 0.328 0.237
P 0.694 0.012 0.003
P 0.002 0.681 0.776
Li has 4 P at 2.44–2.76 Å; Sc has 4 P at 2.48–2.59 Å; Al has 4 P at 2.31–2.45 Å; Cr has 4 P at 2.24–2.32 Å; Ga has 4 P at 2.41–2.43 Å; Fe has 4 P at 2.30–2.37 Å.

The lowest states of the two searches for Li15ScAlCr2GaFeP11, in the potential:
group  atoms  Å³/atom  meV/atom
P1        64    15.31       0.0
P1        64    15.26       0.3
P1        64    15.34       2.2
P1        64    15.20       2.3
P1        64    15.31       3.3
P1        64    15.35       4.1
P1        64    15.13       4.4
P1        64    15.11       5.0
P1        64    15.06       5.4
P1        64    15.15       5.8
P1        64    14.96       6.6
P1        64    15.14       6.7

The lowest of them:
P1; a 6.403, b 7.325, c 23.217, α 84.0, β 83.7, γ 65.1
Li 0.872 0.783 0.644
Li 0.720 0.162 0.724
Li 0.203 0.970 0.684
Li 0.967 0.377 0.653
Li 0.802 0.114 0.514
Li 0.631 0.431 0.581
Li 0.441 0.183 0.966
Li 0.840 0.716 0.527
Li 0.125 0.006 0.800
Li 0.577 0.858 0.745
Li 0.344 0.279 0.830
Li 0.097 0.279 0.544
Li 0.476 0.138 0.619
Li 0.823 0.228 0.026
Li 0.936 0.448 0.770
Li 0.521 0.399 0.263
Li 0.652 0.722 0.229
Li 0.179 0.468 0.183
Li 0.925 0.892 0.163
Li 0.674 0.684 0.012
Li 0.556 0.038 0.097
Li 0.388 0.431 0.479
Li 0.771 0.324 0.155
Li 0.395 0.103 0.308
Li 0.859 0.974 0.273
Li 0.297 0.757 0.338
Li 0.077 0.797 0.056
Li 0.424 0.697 0.122
Li 0.505 0.766 0.441
Li 0.074 0.547 0.298
Sc 0.210 0.655 0.933
Sc 0.261 0.835 0.561
Al 0.293 0.534 0.683
Al 0.223 0.057 0.198
Cr 0.018 0.113 0.913
Cr 0.167 0.171 0.427
Cr 0.709 0.036 0.405
Cr 0.731 0.434 0.373
Ga 0.738 0.552 0.883
Ga 0.100 0.405 0.062
Fe 0.755 0.946 0.880
Fe 0.007 0.605 0.411
P 0.736 0.267 0.840
P 0.415 0.890 0.884
P 0.032 0.653 0.833
P 0.908 0.097 0.613
P 0.304 0.221 0.727
P 0.558 0.681 0.652
P 0.995 0.793 0.744
P 0.015 0.398 0.955
P 0.843 0.938 0.975
P 0.468 0.042 0.498
P 0.201 0.514 0.586
P 0.710 0.770 0.349
P 0.378 0.370 0.373
P 0.005 0.117 0.344
P 0.825 0.649 0.119
P 0.246 0.736 0.229
P 0.542 0.127 0.203
P 0.931 0.322 0.262
P 0.083 0.850 0.453
P 0.815 0.435 0.470
P 0.421 0.478 0.030
P 0.139 0.076 0.099
Li has 3 to 5 P at 2.39–2.97 Å; Sc has 5 P at 2.54–2.83 Å; Al has 4 P at 2.32–2.54 Å; Cr has 4 or 5 P at 2.34–2.78 Å; Ga has 4 P at 2.32–2.61 Å; Fe has 4 P at 2.33–2.41 Å; P–P contacts of 2.20–2.25 Å.

The lowest states of the two searches for Li15Sc2AlCrGaFeP11, in the potential:
group  atoms  Å³/atom  meV/atom
P1        32    15.56       0.0
P1        32    15.52       0.3
P1        64    15.55       2.1
P1        32    15.58       3.4
P1        32    15.54       3.6
P1        64    15.65       4.7
P1        64    15.83      18.8
P1        64    15.79      21.2
P1        64    15.87      25.1
P1        64    15.77      25.4
P1        64    15.88      25.9
P1        64    15.90      26.3

The lowest of them:
P1; a 6.779, b 7.615, c 10.110, α 72.6, β 88.2, γ 89.5
Li 0.957 0.877 0.336
Li 0.522 0.320 0.056
Li 0.026 0.161 0.636
Li 0.272 0.602 0.829
Li 0.105 0.960 0.056
Li 0.918 0.744 0.651
Li 0.733 0.097 0.472
Li 0.435 0.024 0.303
Li 0.862 0.282 0.207
Li 0.381 0.647 0.056
Li 0.868 0.481 0.459
Li 0.312 0.862 0.584
Li 0.333 0.172 0.835
Li 0.375 0.269 0.517
Li 0.338 0.638 0.374
Sc 0.901 0.330 0.852
Sc 0.719 0.923 0.877
Al 0.539 0.521 0.651
Cr 0.703 0.720 0.209
Ga 0.221 0.356 0.255
Fe 0.957 0.628 0.995
P 0.182 0.484 0.638
P 0.763 0.061 0.086
P 0.154 0.353 0.022
P 0.640 0.772 0.460
P 0.557 0.405 0.284
P 0.469 0.947 0.078
P 0.097 0.893 0.826
P 0.107 0.097 0.423
P 0.669 0.223 0.677
P 0.046 0.639 0.218
P 0.654 0.590 0.860
Li has 3 to 5 P at 2.37–3.22 Å; Sc has 5 P at 2.51–2.81 Å; Al has 4 P at 2.36–2.47 Å; Cr has 5 P at 2.40–2.71 Å; Ga has 4 P at 2.31–2.42 Å; Fe has 4 P at 2.37–2.57 Å; P–P contacts of 2.19 Å.
